# Carrier masses: Cs15Na3Nb2V2AsPO24, polymorph S236

The nominal charges in Cs15Na3Nb2V2AsPO24 are Cs +1, Na +1, Nb +5, V +5, As +5, P +5 and O -2.

Band edges (VASP, r²SCAN without spin–orbit coupling; interpolated by BoltzTraP2)
| State | Share that it stands for at 300 K | k-points | Valence top (eV) | Conduction bottom (eV) | Gap (eV) | Fit's miss at held-out points (meV) |
| --- | --- | --- | --- | --- | --- | --- |
| S236 | 1.00 | 76 | 2.043 | 6.216 | 4.174 | 0.3 |

Effective masses at 300 K and a net doping of 10¹⁷ per cm³, in mₑ (BoltzTraP2; the conductivity mass is the harmonic mean of three perpendicular axes; k and [u v w], a lattice direction within 8°, refer to the cell that was run, which may be oblique and unlike the conventional one, and directions in round brackets are Cartesian in its frame; ± is the largest change with a tenth of the k-points left out)
| State | Carriers | Edge's character in the run that relaxed the cell | Edge at k | Valleys there, with spin | Band's width (eV) | Conductivity mass | Lightest | Heaviest | Density-of-states mass |
| --- | --- | --- | --- | --- | --- | --- | --- | --- | --- |
| S236 | holes | O p 97% | (0, 0, 0.5) | 2 | 0.02 | over 30 | over 30 along [0 1 0] | over 30 along [0 1 2] | flat |
| S236 | electrons | V d 76%, O p 15% | (0, 0, 0.5) | 2 | 0.14 | 6.00 ± 0.01 | 3.3 along [1 1 0] | over 30 along [0 1 2] | 4.8 |

The undoped crystal, with the gap for atoms at rest widened by 3.12 eV, as the dielectric-dependent hybrid of r²SCAN widens it
| State | T (K) | Gap (eV) | N_c (per cm³) | N_v (per cm³) | Carriers of each kind (per cm³) |
| --- | --- | --- | --- | --- | --- |
| S236 | 300 | 7.29 | 2.6×10²⁰ | 1.8×10²¹ | 4.0×10⁻⁴¹ |
| S236 | 600 | 7.29 | 8.2×10²⁰ | 2.9×10²¹ | 3.7×10⁻¹⁰ |
| S236 | 900 | 7.29 | 1.5×10²¹ | 3.6×10²¹ | 9.0 |

No mobility from the Boltzmann equation
For holes: The holes' conductivity mass is over 3 electron masses, so they would go only about an atomic spacing between collisions, and band transport doesn't describe them.
For electrons: The electrons' conductivity mass is over 3 electron masses, so they would go only about an atomic spacing between collisions, and band transport doesn't describe them.

Wall time and hardware
VASP, r²SCAN, the density and the bands at 76 k-points, with their fit; 48 atoms; 4822 s on 60 CPUs (Intel Xeon)
BoltzTraP2, four fits of the bands with their transport sums; 48 atoms; 20 s on 4 CPUs (Intel Xeon @ 2.80GHz)
BoltzTraP2, one fit with the sums for the Hall factor; 48 atoms; 17 s on 16 CPUs (AMD EPYC)
